# Thermal expansion and heat capacity: Sr6Eu3Mn2CoCl24, polymorph F1

The nominal charges in Sr6Eu3Mn2CoCl24 are Sr +2, Eu +2, Mn +2, Co +2 and Cl -1.

Thermal expansion and heat capacity of polymorph F1, from harmonic phonons in the learned potential
Polymorph F1 is an ensemble of orderings. The values are for ordering F1-161 (P1, 36 atoms) and ordering F1-895 (P1, 36 atoms), which stand for 64% and 13% of its weight at 300 K, each for itself and for any uncalculated orderings that are assigned to it. Its values are their averages with those weights, scaled to add up to one, at every temperature, and a spread is their weighted standard deviation. Each is a periodic ordering, so disorder within a crystal isn't included.
| At 300 K | Value | Error bar | The bar covers | Spread among orderings |
| --- | --- | --- | --- | --- |
| Volume expansion, first order (10⁻⁶/K) | 60.0 | ±10.9 | supercell, mesh and strain; the two theories (for some orderings) | 1.6 |
| Grüneisen parameter, αBV/Cv | 1.57 | ±0.29 | supercell, mesh and strain; the two theories (for some orderings) | 0.09 |
| Cp (J/(K mol of atoms)) | 24.50 | ±0.25 | supercell, mesh and strain; the expansion's bar | 0.01 |
| Vibrational entropy (J/(K mol of atoms)) | 37.74 | ±0.04 | supercell, mesh and strain | 0.29 |
| Static bulk modulus (GPa) | 39.2 | ±0.1 | supercell, mesh and strain | 1.5 |
| Cp (J/(g K)) | 0.441 | ±0.005 | supercell, mesh and strain; the expansion's bar | 0.000 |
| Debye temperature of the hot limit, from the mean square frequency (K) | 294 | not calculated | nothing | 1 |

Linear expansion of ordering F1-161 at 300 K, to first order (10⁻⁶/K)
| Run | Along a | Along b | Along c | Least principal value | Middle | Greatest |
| --- | --- | --- | --- | --- | --- | --- |
| Main | 20.7 | 21.9 | 17.4 | 16.8 | 20.6 | 23.4 |
| Repeated with other settings | 20.9 | 22.6 | 16.7 | 16.7 | 21.0 | 23.5 |

Against temperature
| T (K) | Volume expansion, first order (10⁻⁶/K) | Volume expansion, quasi-harmonic over volume (10⁻⁶/K) | Cp, first order (J/(g K)) | Bulk modulus, quasi-harmonic over volume (GPa) |
| --- | --- | --- | --- | --- |
| 100 | 43.9 | none | 0.316 | none |
| 200 | 56.8 | none | 0.413 | none |
| 300 | 60.0 | none | 0.441 | none |
| 400 | 61.2 | none | 0.454 | none |
| 600 | 62.1 | none | 0.470 | none |

Sources of the error bar on the first-order volume expansion of ordering F1-161, added in quadrature
| Source | Arithmetic | Change (10⁻⁶/K) |
| --- | --- | --- |
| supercell, mesh and strain | 61.12 − 60.73 | 0.39 |
| the two theories | 72.67 − 60.73 | 11.94 |

Limits and warnings
Each error bar is the weighted mean of the orderings' own.
No bar covers anharmonicity beyond the quasi-harmonic level or the functional's error.
For ordering F1-895 the route over volume gave too little to compare with, so the expansion's bar lacks the two theories' difference, which may be its largest part.
The potential has no spins, so magnetic order, its heat capacity and its coupling to the lattice are left out.
In ordering F1-161 48% of the rms force at 600 K isn't harmonic, so its values at that temperature and above are rough.
For Mn in ordering F1-161 45% of the rms force isn't harmonic at 300 K, so that element's motion is rough from there.
In ordering F1-895 50% of the rms force at 600 K isn't harmonic, so its values at that temperature and above are rough.
For Mn in ordering F1-895 50% of the rms force isn't harmonic at 300 K, so that element's motion is rough from there.
No separate long-range electric term is added to the phonons, so the splitting of longitudinal from transverse optical modes is missing at Γ and rough near it.
Values above room temperature assume that the phase survives.

Wall time and hardware
The relaxation and the phonons at rest, under strain and at each volume, with their tests, in the learned potential, for ordering F1-161 (36 atoms in the cell): 29 s on one H100 and 20 CPU cores, both shared with up to five other calculations.
The relaxation and the phonons at rest, under strain and at each volume, with their tests, in the learned potential, for ordering F1-895 (36 atoms in the cell): 22 s on one H100 and 20 CPU cores, both shared with up to five other calculations.


